# A search under pressure: Y12ZnSn4

DFT here is VASP in r²SCAN+rVV10.

P1 at 10 GPa, as DFT relaxed it:
Cm; a 16.799, b 4.875, c 10.463, α 90.0, β 105.0, γ 90.0
Y 2a 0.971 0.500 0.342
Y 2a 0.762 0.000 0.530
Y 2a 0.839 0.000 0.257
Y 2a 0.905 0.500 0.619
Y 2a 0.879 0.000 0.836
Y 2a 0.657 0.500 0.042
Y 2a 0.863 0.500 0.058
Y 2a 0.521 0.000 0.943
Y 2a 0.608 0.500 0.456
Y 2a 0.606 0.000 0.663
Y 2a 0.741 0.500 0.762
Y 2a 0.630 0.000 0.237
Zn 2a 0.950 0.000 0.513
Sn 2a 0.762 0.500 0.336
Sn 2a 0.540 0.500 0.759
Sn 2a 0.997 0.000 0.145
Sn 2a 0.730 0.000 0.960
Y has 10 to 13 neighbours at 2.84–3.59 Å; Zn has 8 neighbours at 2.63–3.21 Å; Sn has 10 or 12 neighbours at 2.63–3.49 Å.

VASP's OSZICAR for P1 at 10 GPa, and the stress from its OUTCAR, to which the script adds a correction for the finite basis (the Pulay stress):
       N       E                     dE             d eps       ncg     rms          rms(c)
DAV:   1    -0.352986846056E+03   -0.35299E+03   -0.55032E+00 25104   0.167E+01    0.671E+00
DAV:   2    -0.353000119789E+03   -0.13274E-01   -0.67148E-01 26776   0.115E+01    0.454E+00
DAV:   3    -0.353004375476E+03   -0.42557E-02   -0.40496E-01 27576   0.469E+00    0.416E+00
DAV:   4    -0.353005399275E+03   -0.10238E-02   -0.16581E-01 28216   0.367E+00    0.814E-01
DAV:   5    -0.353004089874E+03    0.13094E-02   -0.48684E-02 27704   0.289E+00    0.410E-01
DAV:   6    -0.353004088800E+03    0.10738E-05   -0.11175E-02 28304   0.102E+00    0.260E-01
DAV:   7    -0.353004225771E+03   -0.13697E-03   -0.24755E-03 28288   0.561E-01    0.168E-01
DAV:   8    -0.353004264069E+03   -0.38298E-04   -0.96995E-04 28304   0.258E-01    0.486E-02
DAV:   9    -0.353004271427E+03   -0.73588E-05   -0.21527E-04 25384   0.159E-01    0.249E-02
DAV:  10    -0.353004264755E+03    0.66727E-05   -0.49362E-05 16128   0.767E-02    0.127E-02
DAV:  11    -0.353004256506E+03    0.82485E-05   -0.14235E-05 12064   0.540E-02    0.857E-03
DAV:  12    -0.353004259736E+03   -0.32298E-05   -0.64066E-06 11528   0.508E-02
   1 F= -.35300426E+03 E0= -.35296596E+03  d E =-.766066E-01
  in kB      98.95096    99.83713    99.01682     0.00000    -0.00000    -0.02372
  external pressure =       99.27 kB  Pullay stress =        0.00 kB

P2 at 10 GPa, as DFT relaxed it:
Pm; a 6.396, b 4.817, c 13.709, α 90.0, β 96.6, γ 90.0
Y 1a 0.934 0.000 0.965
Y 1a 0.466 0.000 0.907
Y 1a 0.252 0.000 0.654
Y 1a 0.628 0.000 0.476
Y 1a 0.108 0.000 0.406
Y 1b 0.350 0.500 0.298
Y 1b 0.883 0.500 0.141
Y 1b 0.345 0.500 0.057
Y 1b 0.068 0.500 0.825
Y 1b 0.539 0.500 0.745
Y 1b 0.917 0.500 0.586
Y 1a 0.651 0.000 0.216
Zn 1b 0.698 0.500 0.947
Sn 1a 0.802 0.000 0.720
Sn 1b 0.367 0.500 0.523
Sn 1b 0.825 0.500 0.359
Sn 1a 0.167 0.000 0.174
Y has 11 to 13 neighbours at 2.79–3.75 Å; Zn has 8 neighbours at 2.79–3.05 Å; Sn has 10 or 11 neighbours at 2.98–3.55 Å.

VASP's OSZICAR for P2 at 10 GPa, and the stress from its OUTCAR, to which the script adds a correction for the finite basis (the Pulay stress):
       N       E                     dE             d eps       ncg     rms          rms(c)
DAV:   1    -0.363078622817E+03   -0.36308E+03   -0.36830E+01 15480   0.671E+01    0.330E+01
DAV:   2    -0.376873518565E+03   -0.13795E+02   -0.14488E+02 15432   0.132E+02    0.530E+01
DAV:   3    -0.352389229765E+03    0.24484E+02   -0.62510E+01 15360   0.453E+01    0.137E+01
DAV:   4    -0.353908104457E+03   -0.15189E+01   -0.53633E+00 14960   0.170E+01    0.129E+01
DAV:   5    -0.353844263855E+03    0.63841E-01   -0.99645E-01 15616   0.717E+00    0.105E+01
DAV:   6    -0.353727108047E+03    0.11716E+00   -0.39414E-01 15600   0.464E+00    0.744E+00
DAV:   7    -0.353655020755E+03    0.72087E-01   -0.28970E-01 15320   0.431E+00    0.502E+00
DAV:   8    -0.353624104129E+03    0.30917E-01   -0.19244E-01 15336   0.350E+00    0.270E+00
DAV:   9    -0.353627153328E+03   -0.30492E-02   -0.45898E-02 15184   0.181E+00    0.189E+00
DAV:  10    -0.353625402075E+03    0.17513E-02   -0.21983E-02 15616   0.140E+00    0.859E-01
DAV:  11    -0.353626462005E+03   -0.10599E-02   -0.13113E-02 15304   0.959E-01    0.675E-01
DAV:  12    -0.353626230452E+03    0.23155E-03   -0.28720E-03 15360   0.567E-01    0.460E-01
DAV:  13    -0.353626008451E+03    0.22200E-03   -0.92185E-04 15312   0.513E-01    0.212E-01
DAV:  14    -0.353626006666E+03    0.17847E-05   -0.34189E-04 14576   0.183E-01    0.142E-01
DAV:  15    -0.353626003614E+03    0.30524E-05   -0.95974E-05 10432   0.100E-01    0.101E-01
DAV:  16    -0.353625991394E+03    0.12220E-04   -0.85060E-05  9208   0.163E-01    0.268E-02
DAV:  17    -0.353625993288E+03   -0.18946E-05   -0.40266E-05  8808   0.757E-02
   1 F= -.35362599E+03 E0= -.35360063E+03  d E =-.507265E-01
  in kB      99.08541    98.69656    99.71400     0.00000     0.00000     0.11044
  external pressure =       99.17 kB  Pullay stress =        0.00 kB

S16 at 10 GPa, as DFT relaxed it:
R3; a 8.807, b 8.807, c 18.841, α 90.0, β 90.0, γ 120.0
Y 9b 0.620 0.624 0.180
Y 9b 0.256 0.253 0.247
Y 3a 0.333 0.667 0.092
Y 3a 0.333 0.667 0.295
Y 3a 0.333 0.667 0.632
Y 9b 0.700 0.045 0.073
Zn 3a 0.333 0.667 0.479
Sn 9b 0.032 0.367 0.010
Sn 3a 0.333 0.667 0.805
Y has 10 to 14 neighbours at 2.86–3.82 Å; Zn has 7 neighbours at 2.86–3.03 Å; Sn has 10 neighbours at 3.03–3.42 Å.

VASP's OSZICAR for S16 at 10 GPa, and the stress from its OUTCAR, to which the script adds a correction for the finite basis (the Pulay stress):
       N       E                     dE             d eps       ncg     rms          rms(c)
DAV:   1    -0.353476066923E+03   -0.35348E+03   -0.56005E+00 10248   0.173E+01    0.514E+00
DAV:   2    -0.353483541240E+03   -0.74743E-02   -0.48337E-01 10632   0.109E+01    0.441E+00
DAV:   3    -0.353498872971E+03   -0.15332E-01   -0.18072E-01 11208   0.527E+00    0.201E+00
DAV:   4    -0.353506040457E+03   -0.71675E-02   -0.42673E-02 11224   0.193E+00    0.378E-01
DAV:   5    -0.353505785249E+03    0.25521E-03   -0.96582E-03 11224   0.137E+00    0.240E-01
DAV:   6    -0.353506026712E+03   -0.24146E-03   -0.24979E-03 11224   0.457E-01    0.913E-02
DAV:   7    -0.353506088718E+03   -0.62006E-04   -0.69195E-04 11224   0.280E-01    0.524E-02
DAV:   8    -0.353506091642E+03   -0.29236E-05   -0.19956E-04  8392   0.138E-01    0.366E-02
DAV:   9    -0.353506081500E+03    0.10141E-04   -0.78838E-05  7704   0.839E-02    0.691E-03
DAV:  10    -0.353506082650E+03   -0.11501E-05   -0.17083E-05  4840   0.629E-02
   1 F= -.35350608E+03 E0= -.35346711E+03  d E =-.779386E-01
  in kB      99.20047    99.20047    99.48164     0.00004     0.00000    -0.00000
  external pressure =       99.29 kB  Pullay stress =        0.00 kB

Y2Zn at 10 GPa, as DFT relaxed it:
Pnma; a 6.416, b 4.803, c 8.651, α 90.0, β 90.0, γ 90.0
Y 4c 0.326 0.250 0.579
Y 4c 0.013 0.750 0.694
Zn 4c 0.768 0.250 0.598
Y has 11 or 12 neighbours at 2.82–3.55 Å; Zn has 7 neighbours at 2.82–2.99 Å.

VASP's OSZICAR for Y2Zn at 10 GPa, and the stress from its OUTCAR, to which the script adds a correction for the finite basis (the Pulay stress):
       N       E                     dE             d eps       ncg     rms          rms(c)
DAV:   1    -0.196899942095E+03   -0.19690E+03   -0.39273E+00 10296   0.164E+01    0.397E+00
DAV:   2    -0.196786693599E+03    0.11325E+00   -0.12418E+00 11320   0.142E+01    0.398E+00
DAV:   3    -0.196776547286E+03    0.10146E-01   -0.87559E-02 10368   0.399E+00    0.296E+00
DAV:   4    -0.196778813035E+03   -0.22657E-02   -0.40006E-02  9608   0.139E+00    0.612E-01
DAV:   5    -0.196777696156E+03    0.11169E-02   -0.69216E-03 10952   0.495E-01    0.271E-01
DAV:   6    -0.196777737093E+03   -0.40937E-04   -0.42998E-04 11448   0.147E-01    0.558E-02
DAV:   7    -0.196777729643E+03    0.74498E-05   -0.49868E-05  9864   0.445E-02    0.298E-02
DAV:   8    -0.196777724180E+03    0.54635E-05   -0.30883E-06  4880   0.172E-02    0.573E-03
DAV:   9    -0.196777721237E+03    0.29425E-05   -0.24552E-06  4728   0.224E-02
   1 F= -.19677772E+03 E0= -.19676839E+03  d E =-.186664E-01
  in kB      98.42567    99.42286    99.55034    -0.00000     0.00000     0.00000
  external pressure =       99.13 kB  Pullay stress =        0.00 kB

Y5Sn3 at 10 GPa, as DFT relaxed it:
P63/mcm; a 8.644, b 8.644, c 6.230, α 90.0, β 90.0, γ 120.0
Y 6g 0.763 0.763 0.750
Y 4d 0.333 0.667 0.000
Sn 6g 0.604 0.604 0.250
Y has 14 or 15 neighbours at 2.98–3.73 Å; Sn has 9 neighbours at 2.98–3.40 Å.

VASP's OSZICAR for Y5Sn3 at 10 GPa, and the stress from its OUTCAR, to which the script adds a correction for the finite basis (the Pulay stress):
       N       E                     dE             d eps       ncg     rms          rms(c)
DAV:   1    -0.359513741383E+03   -0.35951E+03   -0.50242E+00  7800   0.167E+01    0.282E+00
DAV:   2    -0.359525758989E+03   -0.12018E-01   -0.35704E-01  9176   0.923E+00    0.314E+00
DAV:   3    -0.359531710007E+03   -0.59510E-02   -0.55012E-02  9016   0.204E+00    0.294E+00
DAV:   4    -0.359538711465E+03   -0.70015E-02   -0.39811E-02  9144   0.168E+00    0.925E-01
DAV:   5    -0.359541509720E+03   -0.27983E-02   -0.13282E-02  9288   0.765E-01    0.475E-01
DAV:   6    -0.359541152733E+03    0.35699E-03   -0.15857E-03  8552   0.490E-01    0.327E-01
DAV:   7    -0.359541089798E+03    0.62935E-04   -0.55776E-04  9144   0.173E-01    0.775E-02
DAV:   8    -0.359541067812E+03    0.21986E-04   -0.15807E-04  7488   0.106E-01    0.556E-02
DAV:   9    -0.359541056885E+03    0.10927E-04   -0.11654E-05  4264   0.111E-01    0.311E-02
DAV:  10    -0.359541054248E+03    0.26368E-05   -0.45629E-05  6328   0.370E-02
   1 F= -.35954105E+03 E0= -.35951985E+03  d E =-.424124E-01
  in kB      98.95396    98.95396    98.53222     0.00000     0.00000     0.00000
  external pressure =       98.81 kB  Pullay stress =        0.00 kB

Y at 10 GPa, as DFT relaxed it:
R-3m; a 3.404, b 3.404, c 24.385, α 90.0, β 90.0, γ 120.0
Y 3a 0.000 0.000 0.000
Y 6c 0.667 0.333 0.111
Y has 12 neighbours at 3.34–3.40 Å.

VASP's OSZICAR for Y at 10 GPa, and the stress from its OUTCAR, to which the script adds a correction for the finite basis (the Pulay stress):
       N       E                     dE             d eps       ncg     rms          rms(c)
DAV:   1    -0.596390993225E+02   -0.59639E+02   -0.87019E-01 16740   0.610E+00    0.253E+00
DAV:   2    -0.596395188393E+02   -0.41952E-03   -0.13229E-01 20572   0.203E+00    0.288E+00
DAV:   3    -0.596268798932E+02    0.12639E-01   -0.33413E-02 19764   0.100E+00    0.137E+00
DAV:   4    -0.596274968743E+02   -0.61698E-03   -0.17082E-02 18702   0.671E-01    0.372E-01
DAV:   5    -0.596267277303E+02    0.76914E-03   -0.24762E-03 17982   0.263E-01    0.185E-01
DAV:   6    -0.596267651527E+02   -0.37422E-04   -0.22185E-04 18634   0.920E-02    0.707E-02
DAV:   7    -0.596267639929E+02    0.11598E-05   -0.15938E-05 22496   0.216E-02    0.148E-02
DAV:   8    -0.596267643161E+02   -0.32324E-06   -0.17842E-06 15840   0.827E-03
   1 F= -.59626764E+02 E0= -.59617962E+02  d E =-.176046E-01
  in kB      99.74519    99.74519    97.22244    -0.00000    -0.00000    -0.00000
  external pressure =       98.90 kB  Pullay stress =        0.00 kB
